# Adsorption by DFT for F1-1: BaCaPb4Br2O5

Its self-consistent runs, the preliminary ones and those for corrections included. Energies and band edges depend on the cutoff and k-points, and different programs and functionals share no zero. A gap that is reported also takes in k-points off these meshes
| Program | Functional | Cutoff (eV) | Cell | Å³/atom | k-points | Energy (eV) | Band edges on its mesh (eV) | Pressure (GPa) | Largest force (eV/Å) |
| --- | --- | --- | --- | --- | --- | --- | --- | --- | --- |
| Our DFT code | r2scan+rvv10 | 500 | Ba4Ca4Pb16O20Br8 | 23.042 | 6 | −255554.75011 | 6.2523 9.1612 | −0.263 | 0.0553 |
| Our DFT code | r2scan+rvv10 | 500 | Ba4Ca4Pb16O20Br8 | 22.805 | 6 | −255554.76416 | 6.3856 9.2982 | −0.001 | 0.0009 |
| Our DFT code | r2scan+rvv10 | 500 | Ba4Ca4Pb16O20Br8 | 22.805 | 15 | −255554.76477 | 6.3758 9.3050 | −0.001 | 0.0009 |
| Our DFT code | r2scan+rvv10 | 500 | Pb16Br8O20Ba4Ca4 | 44.631 | 4 | −255552.97945 | 0.7324 3.8854 | −0.091 | 0.0190 |
| Our DFT code | r2scan+rvv10 | 500 | Pb16Br8O21Ba4Ca4 | 43.789 | 2 | −256118.08792 | 0.6664 2.5276 | −0.155 | 0.3173 |
| Our DFT code | r2scan+rvv10 (spin) | 500 | Pb16Br8O21Ba4Ca4 | 43.789 | 2 | −256118.08792 | 0.6664 2.5276 | −0.155 | 0.3173 |
| Our DFT code | r2scan+rvv10 | 500 | Pb16Br8O21Ba4Ca4 | 43.789 | 2 | −256117.54234 | 0.9681 2.6297 | −0.138 | 0.7181 |
| Our DFT code | r2scan+rvv10 (spin) | 500 | Pb16Br8O21Ba4Ca4 | 43.789 | 2 | −256117.54234 | 0.9681 2.6297 | −0.138 | 0.7181 |
| Our DFT code | r2scan+rvv10 | 500 | Pb16Br8O21Ba4Ca4 | 43.789 | 2 | −256117.88440 | 0.8792 3.9240 | −0.054 | 0.2273 |
| Our DFT code | r2scan+rvv10 (spin) | 500 | Pb16Br8O21Ba4Ca4 | 43.789 | 2 | −256117.88440 | 0.8793 3.9240 | −0.054 | 0.2273 |
| Our DFT code | r2scan+rvv10 (spin) | 500 | Pb16Br8O21Ba4Ca4 | 43.789 | 2 | −256117.88440 | 0.8792 3.9240 | −0.054 | 0.2273 |
| Our DFT code | r2scan+rvv10 | 500 | Pb16Br8O21Ba4Ca4 | 43.789 | 2 | −256117.86787 | 0.8668 3.9064 | −0.041 | 0.1779 |
| Our DFT code | r2scan+rvv10 (spin) | 500 | Pb16Br8O21Ba4Ca4 | 43.789 | 2 | −256117.86787 | 0.8668 3.9064 | −0.041 | 0.1779 |
| Our DFT code | r2scan+rvv10 | 500 | Pb16Br8O21Ba4Ca4 | 43.789 | 2 | −256117.77578 | 0.8006 3.2932 | 0.009 | 0.2029 |
| Our DFT code | r2scan+rvv10 (spin) | 500 | Pb16Br8O21Ba4Ca4 | 43.789 | 2 | −256117.77578 | 0.8006 3.2932 | 0.009 | 0.2029 |
| Our DFT code | r2scan+rvv10 | 500 | Pb16Br8O21Ba4Ca4 | 43.789 | 4 | −256118.08571 | 0.6671 2.6230 | −0.116 | 0.3104 |
| Our DFT code | r2scan+rvv10 | 500 | Pb16Br8O21Ba4Ca4 | 43.789 | 4 | −256117.88733 | 0.7995 3.9078 | −0.036 | 0.1973 |
| Our DFT code | r2scan+rvv10 | 500 | Pb16Br8O21Ba4Ca4 | 43.789 | 4 | −256117.87593 | 0.8544 3.9037 | −0.017 | 0.1100 |
| Our DFT code | r2scan+rvv10 | 500 | Pb16Br8O21Ba4Ca4 | 43.789 | 4 | −256117.78966 | 0.8158 3.1497 | 0.029 | 0.2121 |
| Our DFT code | r2scan+rvv10 | 500 | Pb16Br8O21Ba4Ca4 | 43.789 | 4 | −256118.08597 | 0.6610 2.6424 | −0.118 | 0.3042 |
| Our DFT code | r2scan+rvv10 | 500 | Pb16Br8O21Ba4Ca4 | 43.789 | 6 | −256118.08831 | 0.6962 2.6424 | −0.119 | 0.3035 |
| Our DFT code | r2scan+rvv10 | 500 | Pb16Br8O20Ba4Ca4 | 44.631 | 6 | −255552.96957 | 0.7509 3.8857 | −0.090 | 0.0192 |
| Our DFT code | r2scan+rvv10 | 500 | Pb16Br8O20Ba4Ca4 | 44.631 | 4 | −255552.96708 | 0.7338 3.8872 | −0.088 | 0.0191 |
| Our DFT code | r2scan+rvv10 | 500 | Pb16Br8O20Ba4Ca4 | 44.631 | 4 | −255552.96713 | 0.7328 3.8859 | −0.090 | 0.0190 |
| Our DFT code | r2scan+rvv10 (spin) | 500 | O1 | 1950.000 | 1 | −562.78598 | −7.8104 −5.3758 | 0.000 | 0.0000 |
| Our DFT code | r2scan+rvv10 (spin) | 500 | Pb16Br8O21Ba4Ca4H1 | 42.978 | 2 | −256135.18783 | 0.7922 0.8322 | −0.140 | 0.8694 |
| Our DFT code | r2scan+rvv10 (spin) | 500 | Pb16Br8O21Ba4Ca4H1 | 42.978 | 2 | −256135.18783 | 0.7922 0.8322 | −0.140 | 0.8693 |
| Our DFT code | r2scan+rvv10 (spin) | 500 | Pb16Br8O21Ba4Ca4H1 | 42.978 | 2 | −256135.21773 | 0.8342 0.8945 | −0.149 | 0.8969 |
| Our DFT code | r2scan+rvv10 (spin) | 500 | Pb16Br8O21Ba4Ca4H1 | 42.978 | 2 | −256135.03158 |  | −0.109 | 0.7369 |
| Our DFT code | r2scan+rvv10 (spin) | 500 | Pb16Br8O21Ba4Ca4H1 | 42.978 | 2 | −256135.03410 |  | −0.109 | 0.7354 |
| Our DFT code | r2scan+rvv10 (spin) | 500 | Pb16Br8O21Ba4Ca4H1 | 42.978 | 4 | −256135.60166 | 0.9993 1.7176 | −0.092 | 0.2449 |
| Our DFT code | r2scan+rvv10 (spin) | 500 | Pb16Br8O21Ba4Ca4H1 | 42.978 | 4 | −256135.60201 | 1.0059 1.7271 | −0.086 | 0.2418 |
| Our DFT code | r2scan+rvv10 (spin) | 500 | Pb16Br8O21Ba4Ca4H1 | 42.978 | 4 | −256135.39499 | 0.9460 1.6580 | −0.051 | 0.2738 |
| Our DFT code | r2scan+rvv10 (spin) | 500 | Pb16Br8O21Ba4Ca4H1 | 42.978 | 2 | −256135.37304 |  | −0.329 | 0.5446 |
| Our DFT code | r2scan+rvv10 (spin) | 500 | Pb16Br8O21Ba4Ca4H1 | 42.978 | 2 | −256135.37304 |  | −0.329 | 0.5447 |
| Our DFT code | r2scan+rvv10 (spin) | 500 | Pb16Br8O21Ba4Ca4H1 | 42.978 | 4 | −256135.59910 | 0.8052 1.2996 | −0.226 | 0.4389 |
| Our DFT code | r2scan+rvv10 (spin) | 500 | Pb16Br8O21Ba4Ca4H1 | 42.978 | 6 | −256135.60436 | 1.0341 1.7271 | −0.086 | 0.2410 |
| Our DFT code | r2scan+rvv10 | 500 | O1H2 | 650.000 | 1 | −599.93122 | −7.5152 −0.2824 | −0.000 | 0.0027 |
| Our DFT code | r2scan+rvv10 | 500 | H2 | 975.000 | 1 | −31.80139 | −10.7587 0.1264 | 0.000 | 0.0089 |
